# Local structure and the atoms' vibrations: Cs8Sr2Mn2HgPb3Br24, polymorph S754

The nominal charges in Cs8Sr2Mn2HgPb3Br24 are Cs +1, Sr +2, Mn +2, Hg +2, Pb +2 and Br -1.

Local structure and the atoms' vibrations of polymorph S754: near contacts, from the learned potential's harmonic phonons
| Pair | Contacts in the primitive cell | Mean length (Å) | Static variance (Å²) | Thermal σ² at 20 K (Å²) | At 300 K | Range of lengths (Å) | Range of σ² at 300 K |
| --- | --- | --- | --- | --- | --- | --- | --- |
| Mn–Br | 12 | 2.705 | 0.0031 | 0.0040 | 0.0156 | 2.635 to 2.809 | 0.0104 to 0.0306 |
| Sr–Br | 12 | 2.981 | 0.0006 | 0.0028 | 0.0091 | 2.926 to 3.019 | 0.0072 to 0.0106 |
| Cs–Br | 76 | 3.829 | 0.0404 | 0.0081 | 0.0741 | 3.564 to 4.370 | 0.0258 to 0.2876 |
| Hg–Br from 2.53 Å | 2 | 2.538 | 0.0001 | 0.0017 | 0.0053 | 2.528 to 2.547 | 0.0050 to 0.0056 |
| Hg–Br from 2.87 Å | 4 | 2.973 | 0.0063 | 0.0044 | 0.0336 | 2.873 to 3.054 | 0.0211 to 0.0445 |
| Pb–Br | 18 | 2.977 | 0.0134 | 0.0028 | 0.0135 | 2.828 to 3.342 | 0.0072 to 0.0274 |

The atoms' vibrations in S754, where β is the reduced partition function ratio for a nominal isotope one unit heavier than the element's mean mass
| Element | Kinetic energy at 300 K (meV) | Mean force constant (N/m) | 1000 ln β per mass unit at 300 K | At 600 K |
| --- | --- | --- | --- | --- |
| Mn | 40.28 | 66 | 1.04 | 0.26 |
| Br | 39.42 | 41 | 0.31 | 0.08 |
| Sr | 40.07 | 91 | 0.56 | 0.14 |
| Cs | 38.97 | 20 | 0.05 | 0.01 |
| Hg | 39.36 | 93 | 0.11 | 0.03 |
| Pb | 39.22 | 74 | 0.08 | 0.02 |

Limits and warnings
The motion is harmonic, so the peaks are symmetric. These values have no error bar of their own.
For these phonons DFT's structure of S754 was relaxed afresh in the learned potential, which changed it by −2.4% in volume and up to 1.49 Å in an atom's place. The phonons are those of the result, which can differ from the search's structure too.
In the learned potential S754 doesn't keep DFT's structure (Cm). Relaxed and then shaken, it falls by a further 8.0 meV per atom to a distorted one (P1), and its phonons are those of that structure.
With the force constants interpolated between the supercell's own wave vectors, S754 has imaginary modes down to 0.24i THz, which are left out of any sum that meets them. At q = (3/4, 0, −1/4) in the conventional cell's reciprocal axes, interpolation gives 0.24i THz, and a supercell that holds that wave vector gives 0.34 THz. So that mode is an artefact of the interpolation.
The potential has no spins, so magnetic order, its heat capacity and its coupling to the lattice are left out.
In S754 52% of the rms force at 300 K isn't harmonic, so its values at that temperature and above are rough.
No separate long-range electric term is added to the phonons, so the splitting of longitudinal from transverse optical modes is missing at Γ and rough near it.
The Cs–Br shell has no clear end, as the next distance after 4.370 Å is 4.541 Å.
Neutrons are strongly absorbed by natural Hg, and that absorption is left out.

Wall time and hardware
The phonons, the pair distributions and the neutron spectra together, in the learned potential, for S754 (40 atoms in the cell): 16 s on one H100 and 20 CPU cores, both shared with up to five other calculations.
